# Self-consistent phonons for S10: TlPd2Cl5

Its self-consistent runs, the preliminary ones and those for corrections included. Energies and band edges depend on the cutoff and k-points, and different programs and functionals share no zero. A gap that is reported also takes in k-points off these meshes
| Program | Functional | Cutoff (eV) | Cell | Å³/atom | k-points | Energy (eV) | Band edges on its mesh (eV) | Pressure (GPa) | Largest force (eV/Å) |
| --- | --- | --- | --- | --- | --- | --- | --- | --- | --- |
| Our DFT code | r2scan+rvv10 | 500 | Tl2Pd4Cl10 | 24.442 | 14 | −61688.36330 | 5.0954 6.1984 | 0.014 | 0.0165 |
| Our DFT code | r2scan+rvv10 | 500 | Tl2Pd4Cl10 | 24.425 | 14 | −61688.36342 | 5.1062 6.2019 | −0.000 | 0.0017 |
| Our DFT code | r2scan+rvv10 | 500 | Tl2Pd4Cl10 | 24.425 | 61 | −61688.36366 | 5.1266 6.2002 | −0.001 | 0.0017 |
| Our DFT code | r2scan+rvv10 | 500 | Tl2Pd4Cl10 | 24.425 | 18 | −61688.36361 | 5.1092 6.2334 | −0.001 | 0.0020 |
| Our DFT code | r2scan+rvv10 | 500 | Tl4Pd8Cl20 | 25.089 | 9 | −123375.05837 | 4.7688 5.7835 | 0.036 | 2.2082 |
| Our DFT code | r2scan+rvv10 | 500 | Tl4Pd8Cl20 | 25.089 | 9 | −123375.21943 | 4.8405 5.6891 | −0.446 | 1.7831 |
| Our DFT code | r2scan+rvv10 | 500 | Tl4Pd8Cl20 | 25.089 | 9 | −123375.49485 | 4.8094 5.8653 | −0.178 | 1.6760 |
| Our DFT code | r2scan+rvv10 | 500 | Tl4Pd8Cl20 | 25.089 | 9 | −123375.02162 | 4.8081 5.8274 | 0.120 | 1.6703 |
| Our DFT code | r2scan+rvv10 | 500 | Tl4Pd8Cl20 | 25.089 | 9 | −123375.36706 | 4.7905 5.9333 | 0.482 | 1.7771 |
| Our DFT code | r2scan+rvv10 | 500 | Tl4Pd8Cl20 | 25.089 | 9 | −123375.37948 | 4.8406 5.8405 | −0.537 | 2.0804 |
| Our DFT code | r2scan+rvv10 | 500 | Tl4Pd8Cl20 | 25.089 | 9 | −123375.20504 | 4.7395 5.7559 | 0.102 | 1.5978 |
| Our DFT code | r2scan+rvv10 | 500 | Tl4Pd8Cl20 | 25.089 | 9 | −123375.15849 | 4.8054 5.8456 | 0.259 | 1.8690 |
| Our DFT code | r2scan+rvv10 | 500 | Tl4Pd8Cl20 | 25.089 | 9 | −123375.13477 | 4.7885 5.8442 | −0.882 | 2.5528 |
| Our DFT code | r2scan+rvv10 | 500 | Tl4Pd8Cl20 | 25.089 | 9 | −123375.03972 | 4.8425 5.8033 | 0.610 | 2.2214 |
| Our DFT code | r2scan+rvv10 | 500 | Tl4Pd8Cl20 | 25.089 | 9 | −123375.29781 | 4.8113 5.9815 | −0.168 | 1.1141 |
| Our DFT code | r2scan+rvv10 | 500 | Tl4Pd8Cl20 | 25.089 | 9 | −123375.29822 | 4.7383 5.8265 | −0.262 | 2.4886 |
| Our DFT code | r2scan+rvv10 | 500 | Tl4Pd8Cl20 | 25.089 | 9 | −123375.48621 | 4.7659 5.8624 | −0.104 | 1.3278 |
| Our DFT code | r2scan+rvv10 | 500 | Tl4Pd8Cl20 | 25.089 | 9 | −123375.43230 | 4.8098 5.8825 | 0.030 | 1.5755 |

Further known sources of error: the form of the fit or interpolation.
